# Thermal conductivity of the lattice: Ga2Sb5F21, polymorph S114

The nominal charges in Ga2Sb5F21 are Ga +3, Sb +3 and F -1.

Thermal conductivity of the lattice of polymorph S114, from three-phonon and isotope scattering in the learned potential (phono3py, relaxation times, with the terms between branches)
| T (K) | Mean over directions (W/(m K)) | Share from coherence between branches |
| --- | --- | --- |
| 100 | 0.620 | 56% |
| 200 | 0.713 | 77% |
| 300 | 0.766 | 84% |
| 600 | 0.817 | 92% |
| 900 | 0.835 | 95% |

At 300 K, in W/(m K)
| Mean | Error bar | Along a | Along b | Along c | Mean with 30 nm grains |
| --- | --- | --- | --- | --- | --- |
| 0.77 | ±0.08 | 0.658 | 0.893 | 0.724 | 0.755 |

Sources of the error bar of S114, added in quadrature
| Source | Arithmetic | Change (W/(m K)) |
| --- | --- | --- |
| Mesh, carried on to an endless one | (0.766 − 0.713)/(∛(108/24) − 1) | 0.081 |
| Range of the constants | 0.709 − 0.713 | −0.004 |

Diffusivity κ/C and effusivity √(κC) of S114, from the mean conductivity and the harmonic heat capacity
| T (K) | κ (W/(m K)) | C (MJ/(m³ K)) | Diffusivity (mm²/s) | Effusivity (W √s/(m² K)) |
| --- | --- | --- | --- | --- |
| 100 | 0.620 | 1.24 | 0.501 | 880 |
| 300 | 0.766 | 2.23 | 0.343 | 1310 |
| 600 | 0.817 | 2.52 | 0.324 | 1440 |

The modes of S114 at 300 K, with medians weighted by the heat carried as particles
| Median frequency (THz) | Speed (km/s) | Lifetime (ps) | Mean free path (nm) |
| --- | --- | --- | --- |
| 1.6 | 0.99 | 0.68 | 0.54 |

Anharmonicity of S114
| T (K) | Width ÷ frequency, capped at 100%, mean by heat capacity | Heat capacity in overdamped modes | Anharmonic share of the rms force |
| --- | --- | --- | --- |
| 100 | 3.8% | 0.0% | 24% |
| 300 | 9.3% | 0.0% | 43% |
| 600 | 17.5% | 0.1% | 52% |

Limits and warnings
The bar is the mean's alone, and covers the mesh and the range of the third-order constants, but those constants weren't tested against DFT for S114. It doesn't cover the harmonic supercell's size, four-phonon scattering, the shift of frequencies with temperature or defects, which may matter more.
In S114 the modes' widths at 300 K average 9% of their frequencies, counting none as over 100%, and modes wider than their frequency hold 0.0% of the heat capacity. The theory takes the widths to be small, so the value is far rougher than its bar.
With the force constants interpolated between the supercell's own wave vectors, S114 has imaginary modes down to 0.47i THz, which are left out of any sum that meets them. At q = (0, −1/12, −1/3) in the conventional cell's reciprocal axes, interpolation gives 0.47i THz, and a supercell that holds that wave vector gives 0.20 THz. So that mode is an artefact of the interpolation. False softness tends to overstate the atoms' thermal motion, and makes other values that hang on the lowest modes less sure.
In S114 43% of the rms force at 300 K isn't harmonic, so its values at that temperature and above are rough.
No separate long-range electric term is added to the phonons, so the splitting of longitudinal from transverse optical modes is missing at Γ and rough near it.
The values are for a perfect crystal, and assume that the phase survives at each temperature.

Wall time and hardware
The test of anharmonicity, the third-order constants and phono3py's three runs, in the learned potential, for S114 (56 atoms in the cell): 2,830 s on one H100 and 20 CPU cores, both shared with up to five other calculations.






Further known sources of error: the Lorentzian lines, which overstate the terms between branches.